# A search for the first reaction for F1-1: ScTl8FeBr12Cl2

Its self-consistent runs, the preliminary ones and those for corrections included. Energies and band edges depend on the cutoff and k-points, and different programs and functionals share no zero
| Program | Functional | Cutoff (eV) | Cell | Å³/atom | k-points | Energy (eV) | Pressure (GPa) | Largest force (eV/Å) |
| --- | --- | --- | --- | --- | --- | --- | --- | --- |
| VASP | r2scan+rvv10 (spin) | 500 | Fe2Br6 | 29.284 | 5 | −114.13127 |  | 0.0897 |
| VASP | r2scan+rvv10 (spin) | 600 | Fe2Br6 | 27.359 | 4 | −114.30814 | −0.011 | 0.0051 |
| VASP | r2scan+rvv10 | 500 | Fe2Br6 | 27.359 | 5 | −110.55025 |  | 1.2240 |
| VASP | r2scan+rvv10 (spin) | 500 | Fe2Br6 | 27.359 | 5 | −114.18080 |  | 0.0114 |
| VASP | r2scan+rvv10 (spin) | 500 | Fe2Br6 | 27.359 | 5 | −114.19061 |  | 0.0589 |
| VASP | r2scan+rvv10 (spin) | 500 | Fe4Br12 | 27.359 | 4 | −228.40699 |  | 0.0177 |
| VASP | r2scan+rvv10 (spin) | 500 | Fe2Br6 | 27.359 | 8 | −114.18058 |  | 0.0116 |
| VASP | r2scan+rvv10 (spin) | 500 | Fe4Br12 | 27.359 | 4 | −228.37706 |  | 0.0552 |
| VASP | r2scan+rvv10 (spin) | 600 | Fe4Br12 | 27.359 | 10 | −228.66601 | −0.036 | 0.0141 |
| VASP | r2scan+rvv10 (spin) | 500 | Tl1Br1 | 32.160 | 10 | −67.58338 |  | 0.0000 |
| VASP | r2scan+rvv10 | 600 | Tl1Br1 | 30.655 | 8 | −67.60516 | 0.065 | 0.0000 |
| VASP | r2scan+rvv10 | 600 | Tl1Br1 | 30.655 | 28 | −67.59419 | 0.182 | 0.0000 |
| VASP | r2scan+rvv10 (spin) | 500 | Tl6Sc2Br12 | 32.253 | 5 | −527.13344 |  | 0.0698 |
| VASP | r2scan+rvv10 | 600 | Tl6Sc2Br12 | 31.008 | 4 | −527.20849 | 0.064 | 0.0088 |
| VASP | r2scan+rvv10 | 600 | Tl6Sc2Br12 | 31.008 | 9 | −527.23983 | 0.040 | 0.0111 |
| VASP | r2scan+rvv10 (spin) | 500 | Tl4Fe4Cl16 | 31.522 | 5 | −391.67485 |  | 0.0984 |
| VASP | r2scan+rvv10 (spin) | 600 | Tl4Fe4Cl16 | 28.402 | 5 | −392.27037 | 0.023 | 0.0128 |
| VASP | r2scan+rvv10 | 500 | Tl4Fe4Cl16 | 28.402 | 5 | −379.66244 |  | 0.9891 |
| VASP | r2scan+rvv10 (spin) | 500 | Tl4Fe4Cl16 | 28.402 | 5 | −391.96419 |  | 0.0131 |
| VASP | r2scan+rvv10 (spin) | 500 | Tl4Fe4Cl16 | 28.402 | 5 | −391.98691 |  | 0.0171 |
| VASP | r2scan+rvv10 (spin) | 500 | Tl4Fe4Cl16 | 28.402 | 5 | −391.99299 |  | 0.0153 |
| VASP | r2scan+rvv10 (spin) | 600 | Tl4Fe4Cl16 | 28.402 | 12 | −392.30175 | 0.335 | 0.0113 |
| VASP | r2scan+rvv10 (spin) | 500 | Tl8Br16 | 37.199 | 5 | −647.00908 |  | 0.0577 |
| VASP | r2scan+rvv10 | 600 | Tl8Br16 | 35.322 | 4 | −647.14169 | 0.001 | 0.0050 |
| VASP | r2scan+rvv10 | 600 | Tl8Br16 | 35.322 | 10 | −647.15024 | 0.009 | 0.0083 |
| VASP | r2scan+rvv10 (spin) | 500 | Fe4O6 | 10.229 | 13 | −111.10627 |  | 0.0813 |
| VASP | r2scan+rvv10 (spin) | 600 | Fe4O6 | 10.246 | 13 | −111.38241 | 0.034 | 0.0098 |
| VASP | r2scan+rvv10 (spin) | 600 | Fe4O6 | 10.246 | 32 | −111.38109 | 0.055 | 0.0086 |
| VASP | r2scan+rvv10 | 500 | Fe4O6 | 10.246 | 16 | −105.29648 |  | 0.7255 |
| VASP | r2scan+rvv10 (spin) | 500 | Fe4O6 | 10.246 | 16 | −111.11300 |  | 0.0346 |
| VASP | r2scan+rvv10 (spin) | 500 | Fe4O6 | 10.246 | 16 | −112.62834 |  | 0.1561 |
| VASP | r2scan+rvv10 (spin) | 500 | Fe4O6 | 10.246 | 16 | −112.04522 |  | 0.2170 |
| VASP | r2scan+rvv10 (spin) | 500 | Fe4O6 | 10.246 | 16 | −111.85768 |  | 0.4342 |
| VASP | r2scan+rvv10 (spin) | 500 | Fe8O12 | 10.246 | 20 | −223.94568 |  | 0.2150 |
| VASP | r2scan+rvv10 (spin) | 500 | Fe8O12 | 10.246 | 20 | −224.32247 |  | 0.3780 |
| VASP | r2scan+rvv10 (spin) | 600 | Fe4O6 | 9.866 | 6 | −113.00784 | 0.116 | 0.0030 |
| VASP | r2scan+rvv10 (spin) | 500 | Sc2Cl2O2 | 17.631 | 10 | −70.14966 |  | 0.0457 |
| VASP | r2scan+rvv10 | 600 | Sc2Cl2O2 | 16.255 | 8 | −70.21254 | −0.024 | 0.0016 |
| VASP | r2scan+rvv10 | 600 | Sc2Cl2O2 | 16.221 | 8 | −70.21237 | −0.003 | 0.0011 |
| VASP | r2scan+rvv10 | 600 | Sc2Cl2O2 | 16.221 | 42 | −70.21255 | 0.059 | 0.0010 |
| VASP | r2scan+rvv10 (spin) | 500 | Br8Fe3 | 34.688 | 8 | −157.32634 |  | 0.1524 |
| VASP | r2scan+rvv10 (spin) | 600 | Br8Fe3 | 29.387 | 8 | −157.75157 | −0.004 | 0.0130 |
| VASP | r2scan+rvv10 (spin) | 600 | Br8Fe3 | 29.380 | 8 | −157.75156 | −0.011 | 0.0029 |
| VASP | r2scan+rvv10 (spin) | 600 | Br8Fe3 | 29.380 | 24 | −157.75191 | 0.044 | 0.0028 |
| VASP | r2scan+rvv10 | 500 | Br8Fe3 | 29.380 | 12 | −150.27601 |  | 1.3225 |
| VASP | r2scan+rvv10 (spin) | 500 | Br8Fe3 | 29.380 | 12 | −157.55454 |  | 0.0077 |
| VASP | r2scan+rvv10 (spin) | 500 | Br8Fe3 | 29.380 | 12 | −157.45128 |  | 0.1700 |
| VASP | r2scan+rvv10 (spin) | 500 | Br16Fe6 | 29.380 | 8 | −315.32896 |  | 0.1532 |
| VASP | r2scan+rvv10 (spin) | 500 | Br8Fe3 | 29.380 | 13 | −157.55489 |  | 0.0102 |
| VASP | r2scan+rvv10 (spin) | 500 | Br8Fe3 | 29.380 | 12 | −157.53047 |  | 0.4490 |
| VASP | r2scan+rvv10 (spin) | 500 | Br16Fe6 | 29.380 | 6 | −315.36685 |  | 0.1505 |
| VASP | r2scan+rvv10 (spin) | 500 | Br16Fe6 | 29.380 | 6 | −314.87148 |  | 0.1401 |
| VASP | r2scan+rvv10 (spin) | 600 | Br16Fe6 | 29.030 | 4 | −315.77391 | 0.029 | 0.0186 |
| VASP | r2scan+rvv10 (spin) | 600 | Br16Fe6 | 29.058 | 6 | −315.78266 | −0.013 | 0.0042 |
| VASP | r2scan+rvv10 (spin) | 600 | Br16Fe6 | 29.058 | 13 | −315.78279 | 0.073 | 0.0044 |
| VASP | r2scan+rvv10 (spin) | 500 | Br8Fe3 | 34.688 | 13 | −157.32563 |  | 0.1520 |
| VASP | r2scan+rvv10 (spin) | 500 | Br8Fe3 | 34.688 | 13 | −157.25616 |  | 0.1159 |
| VASP | r2scan+rvv10 (spin) | 500 | Br16Fe6 | 34.688 | 8 | −314.86431 |  | 0.1633 |
| VASP | r2scan+rvv10 (spin) | 500 | Fe2Cl6 | 23.639 | 5 | −72.81501 |  | 1.9935 |
| VASP | r2scan+rvv10 (spin) | 600 | Fe2Cl6 | 23.026 | 5 | −74.01591 | −0.013 | 0.0033 |
| VASP | r2scan+rvv10 (spin) | 600 | Fe2Cl6 | 22.820 | 6 | −74.01531 | −0.069 | 0.0135 |
| VASP | r2scan+rvv10 | 500 | Fe2Cl6 | 22.820 | 5 | −70.12626 |  | 1.3808 |
| VASP | r2scan+rvv10 (spin) | 500 | Fe2Cl6 | 22.820 | 5 | −73.87416 |  | 0.0110 |
| VASP | r2scan+rvv10 (spin) | 500 | Fe2Cl6 | 22.820 | 5 | −73.87374 |  | 0.0900 |
| VASP | r2scan+rvv10 (spin) | 500 | Fe4Cl12 | 22.820 | 4 | −147.77138 |  | 0.0050 |
| VASP | r2scan+rvv10 (spin) | 500 | Fe2Cl6 | 22.820 | 8 | −73.87243 |  | 0.0114 |
| VASP | r2scan+rvv10 (spin) | 500 | Fe4Cl12 | 22.820 | 4 | −147.74106 |  | 0.0888 |
| VASP | r2scan+rvv10 (spin) | 600 | Fe2Cl6 | 22.820 | 19 | −74.01716 | −0.228 | 0.0920 |
| VASP | r2scan+rvv10 (spin) | 600 | Fe4Cl12 | 22.820 | 10 | −148.06090 | 0.003 | 0.0102 |
| VASP | r2scan+rvv10 (spin) | 500 | Fe2Cl6 | 23.639 | 15 | −72.81536 |  | 1.9939 |
| VASP | r2scan+rvv10 (spin) | 500 | Fe2Cl6 | 23.639 | 15 | −72.89613 |  | 1.8177 |
| VASP | r2scan+rvv10 (spin) | 500 | Fe4Cl12 | 23.639 | 9 | −145.63544 |  | 1.9980 |
| VASP | r2scan+rvv10 (spin) | 500 | Fe2Cl6 | 23.639 | 18 | −72.81483 |  | 1.9933 |
| VASP | r2scan+rvv10 (spin) | 600 | Fe4Cl12 | 22.793 | 4 | −148.06035 | 0.010 | 0.0061 |
| VASP | r2scan+rvv10 (spin) | 600 | Fe4Cl12 | 22.732 | 4 | −148.05904 | −0.026 | 0.0073 |
| VASP | r2scan+rvv10 (spin) | 500 | Tl6Sc2Cl12 | 28.131 | 5 | −446.91827 |  | 0.0539 |
| VASP | r2scan+rvv10 | 600 | Tl6Sc2Cl12 | 27.019 | 5 | −447.03271 | 0.059 | 0.0052 |
| VASP | r2scan+rvv10 | 600 | Tl6Sc2Cl12 | 27.019 | 12 | −447.03579 | 0.103 | 0.0045 |
| VASP | r2scan+rvv10 (spin) | 500 | Fe6Br18 | 28.708 | 3 | −342.37186 |  | 0.1854 |
| VASP | r2scan+rvv10 (spin) | 600 | Fe6Br18 | 27.447 | 3 | −342.89350 | 0.038 | 0.0124 |
| VASP | r2scan+rvv10 (spin) | 600 | Fe6Br18 | 27.447 | 14 | −342.90688 | 0.043 | 0.0099 |
| VASP | r2scan+rvv10 | 500 | Fe6Br18 | 27.447 | 4 | −331.65149 |  | 1.2241 |
| VASP | r2scan+rvv10 (spin) | 500 | Fe6Br18 | 27.447 | 4 | −342.51620 |  | 0.0138 |
| VASP | r2scan+rvv10 (spin) | 500 | Fe6Br18 | 27.447 | 4 | −342.53520 |  | 0.0629 |
| VASP | r2scan+rvv10 (spin) | 500 | Fe6Br18 | 27.447 | 4 | −342.56292 |  | 0.0216 |
| VASP | r2scan+rvv10 (spin) | 500 | Fe6Br18 | 27.447 | 4 | −342.54144 |  | 0.0646 |
| VASP | r2scan+rvv10 (spin) | 500 | Fe6Br18 | 27.447 | 4 | −342.53972 |  | 0.0651 |
| VASP | r2scan+rvv10 (spin) | 600 | Fe6Br18 | 27.447 | 9 | −342.95371 | −0.008 | 0.0189 |
| VASP | r2scan+rvv10 (spin) | 500 | Fe2Br2O2 | 19.506 | 15 | −75.13954 |  | 0.1662 |
| VASP | r2scan+rvv10 (spin) | 600 | Fe2Br2O2 | 18.162 | 15 | −75.32082 | 0.023 | 0.0067 |
| VASP | r2scan+rvv10 (spin) | 600 | Fe2Br2O2 | 18.156 | 16 | −75.32049 | 0.004 | 0.0013 |
| VASP | r2scan+rvv10 (spin) | 600 | Fe2Br2O2 | 18.156 | 53 | −75.32123 | −0.014 | 0.0022 |
| VASP | r2scan+rvv10 | 500 | Fe2Br2O2 | 18.156 | 24 | −71.58452 |  | 1.5040 |
| VASP | r2scan+rvv10 (spin) | 500 | Fe2Br2O2 | 18.156 | 24 | −75.18575 |  | 0.0111 |
| VASP | r2scan+rvv10 (spin) | 500 | Fe2Br2O2 | 18.156 | 24 | −75.24168 |  | 0.2342 |
| VASP | r2scan+rvv10 (spin) | 500 | Fe4Br4O4 | 18.156 | 20 | −151.00773 |  | 0.1162 |
| VASP | r2scan+rvv10 (spin) | 500 | Fe2Br2O2 | 18.156 | 30 | −75.18561 |  | 0.0102 |
| VASP | r2scan+rvv10 (spin) | 500 | Fe4Br4O4 | 18.156 | 15 | −150.39179 |  | 0.0252 |
| VASP | r2scan+rvv10 (spin) | 500 | Fe4Br4O4 | 18.156 | 20 | −150.53135 |  | 0.2574 |
| VASP | r2scan+rvv10 (spin) | 500 | Fe2Br2O2 | 18.156 | 28 | −75.18500 |  | 0.0102 |
| VASP | r2scan+rvv10 (spin) | 500 | Fe4Br4O4 | 18.156 | 18 | −150.99145 |  | 0.2032 |
| VASP | r2scan+rvv10 (spin) | 600 | Fe4Br4O4 | 17.773 | 10 | −151.34208 | 0.046 | 0.0193 |
| VASP | r2scan+rvv10 (spin) | 600 | Fe4Br4O4 | 17.773 | 36 | −151.34458 | 0.096 | 0.0212 |
| VASP | r2scan+rvv10 (spin) | 500 | Fe2Br2O2 | 19.506 | 33 | −75.14035 |  | 0.1659 |
| VASP | r2scan+rvv10 (spin) | 500 | Fe2Br2O2 | 19.506 | 33 | −75.20176 |  | 0.2100 |
| VASP | r2scan+rvv10 (spin) | 500 | Fe4Br4O4 | 19.506 | 26 | −150.90080 |  | 0.1441 |
| VASP | r2scan+rvv10 (spin) | 500 | Fe2Br2O2 | 19.506 | 36 | −75.14067 |  | 0.1660 |
| VASP | r2scan+rvv10 (spin) | 600 | Fe4Br4O4 | 17.815 | 10 | −151.34207 | −0.054 | 0.0225 |
| VASP | r2scan+rvv10 (spin) | 600 | Fe4Br4O4 | 17.737 | 10 | −151.34509 | 0.020 | 0.0039 |
